# A search for hops corrected by DFT for S1: Dy5Al2N3F12

Its self-consistent runs
| Program | Functional | Cutoff (eV) | Cell | Å³/atom | k-points | Energy (eV) | Pressure (GPa) | Largest force (eV/Å) |
| --- | --- | --- | --- | --- | --- | --- | --- | --- |
| VASP | r2scan+rvv10 (4f in the core, charge -1) | 600 | Dy20Al8N12F49 | 13.078 | 1 | −1255.69697 | 1.337 | 0.3327 |
| VASP | r2scan+rvv10 (4f in the core, charge -1) | 600 | Dy20Al8N12F49 | 13.078 | 1 | −1255.72722 | 1.307 | 0.0195 |
| VASP | r2scan+rvv10 (4f in the core, charge -1) | 600 | Dy20Al8N12F49 | 13.078 | 1 | −1255.68503 | 1.400 | 0.3507 |
| VASP | r2scan+rvv10 (4f in the core, charge -1) | 600 | Dy20Al8N12F49 | 13.078 | 1 | −1255.71669 | 1.353 | 0.0230 |
| VASP | r2scan+rvv10 (4f in the core, charge -1) | 600 | Dy20Al8N12F49 | 13.078 | 1 | −1255.24933 | 1.086 | 0.2929 |
| VASP | r2scan+rvv10 (4f in the core, charge -1) | 600 | Dy20Al8N12F49 | 13.078 | 1 | −1255.27741 | 1.064 | 0.0483 |
| VASP | r2scan+rvv10 (4f in the core, charge -1) | 600 | Dy20Al8N12F49 | 13.078 | 1 | −1255.19695 | 1.102 | 0.3040 |
| VASP | r2scan+rvv10 (4f in the core, charge -1) | 600 | Dy20Al8N12F49 | 13.078 | 1 | −1255.22494 | 1.086 | 0.0188 |
| VASP | r2scan+rvv10 (4f in the core, charge -1) | 600 | Dy20Al8N12F49 | 13.078 | 1 | −1255.23837 | 1.063 | 0.2880 |
| VASP | r2scan+rvv10 (4f in the core, charge -1) | 600 | Dy20Al8N12F49 | 13.078 | 1 | −1255.26898 | 1.043 | 0.0219 |
| VASP | r2scan+rvv10 (4f in the core, charge -1) | 600 | Dy20Al8N12F49 | 13.078 | 1 | −1255.17009 | 1.094 | 0.3043 |
| VASP | r2scan+rvv10 (4f in the core, charge -1) | 600 | Dy20Al8N12F49 | 13.078 | 1 | −1255.20088 | 1.052 | 0.0205 |
| VASP | r2scan+rvv10 (4f in the core, charge -1) | 600 | Dy20Al8N12F49 | 13.078 | 1 | −1255.18455 | 1.088 | 0.3098 |
| VASP | r2scan+rvv10 (4f in the core, charge -1) | 600 | Dy20Al8N12F49 | 13.078 | 1 | −1255.21688 | 1.015 | 0.0200 |
